# Ordering by a cluster expansion and Monte Carlo: AlCrGaAgBr8O

DFT here is VASP in r²SCAN+rVV10.

## The cells

The lattice of AlCrGaAgBr8O (F3), in its primitive cell (Å, degrees and fractional coordinates), with the shared sites' fillings Al 0.333, Cr 0.333, Ga 0.333
P-1; a 7.557, b 8.494, c 13.456, α 72.4, β 79.0, γ 70.0
O 0.144 0.240 0.733
O 0.856 0.760 0.267
Ag 0.598 0.091 0.769
Ag 0.402 0.909 0.231
Al/Cr/Ga 0.815 0.647 0.410
Al/Cr/Ga 0.875 0.621 0.183
Al/Cr/Ga 0.185 0.353 0.590
Al/Cr/Ga 0.125 0.379 0.817
Al/Cr/Ga 0.155 0.019 0.748
Al/Cr/Ga 0.845 0.981 0.252
Br 0.201 0.592 0.665
Br 0.614 0.737 0.088
Br 0.155 0.573 0.084
Br 0.188 0.497 0.405
Br 0.845 0.427 0.916
Br 0.799 0.408 0.335
Br 0.812 0.503 0.595
Br 0.386 0.263 0.912
Br 0.083 0.072 0.144
Br 0.877 0.920 0.433
Br 0.525 0.225 0.576
Br 0.917 0.928 0.856
Br 0.570 0.183 0.187
Br 0.475 0.775 0.424
Br 0.123 0.080 0.567
Br 0.430 0.817 0.813

The last line of VASP's OSZICAR on the fine mesh, in eV for the primitive cell
F3-1, 26 atoms: 1 F= -.35644820E+03 E0= -.35644820E+03  d E =-.174145E-24  mag=     6.0000
F3-4, 52 atoms: 1 F= -.71287866E+03 E0= -.71287866E+03  d E =-.474943E-27  mag=    12.0000
F3-6, 52 atoms: 1 F= -.71286036E+03 E0= -.71286036E+03  d E =-.327710E-16  mag=    12.0000
O4, 26 atoms: 1 F= -.35642537E+03 E0= -.35642537E+03  d E =-.755265E-17  mag=     6.0000
F3-21, 52 atoms: 1 F= -.71283504E+03 E0= -.71283504E+03  d E =-.209338E-12  mag=    12.0000
O6, 26 atoms: 1 F= -.35640507E+03 E0= -.35640507E+03  d E =-.270623E-20  mag=     6.0000
O7, 26 atoms: 1 F= -.35524417E+03 E0= -.35524417E+03  d E =-.607252E-54  mag=     6.0000
O8, 26 atoms: 1 F= -.35513300E+03 E0= -.35513300E+03  d E =-.137690E-40  mag=     5.9999
O9, 26 atoms: 1 F= -.35509492E+03 E0= -.35509492E+03  d E =-.480398E-47  mag=     6.0002
O10, 26 atoms: 1 F= -.35504702E+03 E0= -.35504702E+03  d E =-.293990E-17  mag=     6.0005
O11, 26 atoms: 1 F= -.35503874E+03 E0= -.35503874E+03  d E =-.311158E-20  mag=     5.9998
O12, 26 atoms: 1 F= -.35503338E+03 E0= -.35503338E+03  d E =-.170277E-40  mag=     6.0000
O13, 26 atoms: 1 F= -.35497693E+03 E0= -.35497693E+03  d E =-.187522E-24  mag=     6.0000
O14, 26 atoms: 1 F= -.35495405E+03 E0= -.35495405E+03  d E =-.135419E-14  mag=     6.0000
O15, 26 atoms: 1 F= -.35493036E+03 E0= -.35493036E+03  d E =-.775761E-16  mag=     6.0000

Orderings in DFT, in meV per atom from the lowest. Those without an earlier name are named O with their rank
| Ordering | Atoms | Space group | Volume (Å³/atom) | Gap in r²SCAN+rVV10 (eV) | DFT | Predicted with it left out |
| --- | --- | --- | --- | --- | --- | --- |
| F3-1 | 26 | P-1 | 29.33 | 1.778 | 0.00 | 0.03 |
| F3-4 | 52 | P1 | 29.33 | 1.773 | 0.34 | 0.35 |
| F3-6 | 52 | P1 | 29.33 | 1.783 | 0.69 | 0.67 |
| O4 | 26 | P1 | 29.36 | 1.756 | 0.88 | 0.81 |
| F3-21 | 52 | P1 | 29.21 | 1.776 | 1.18 | 1.26 |
| O6 | 26 | P-1 | 29.32 | 1.778 | 1.66 | 1.62 |
| O7 | 26 | P1 | 29.00 | 1.413 | 46.31 | 49.12 |
| O8 | 26 | P1 | 29.07 | 1.344 | 50.58 | 49.51 |
| O9 | 26 | P1 | 29.24 | 1.170 | 52.05 | 50.36 |
| O10 | 26 | P1 | 29.40 | 1.130 | 53.89 | 52.28 |
| O11 | 26 | P1 | 29.42 | 1.166 | 54.21 | 54.07 |
| O12 | 26 | P1 | 29.39 | 1.282 | 54.42 | 55.07 |
| O13 | 26 | P1 | 29.49 | 1.147 | 56.59 | 54.80 |
| O14 | 26 | P1 | 29.51 | 1.142 | 57.47 | 58.58 |
| O15 | 26 | P1 | 29.52 | 1.157 | 58.38 | 58.93 |

## The lowest new orderings as DFT relaxed them

O4: a 7.572, b 8.491, c 13.334, α 71.9, β 78.2, γ 70.5
O 0.152 0.222 0.741
O 0.851 0.770 0.259
Ag 0.609 0.084 0.758
Ag 0.393 0.906 0.242
Cr 0.832 0.643 0.409
Al 0.863 0.634 0.180
Cr 0.172 0.353 0.592
Ga 0.139 0.366 0.825
Al 0.163 0.011 0.749
Ga 0.837 0.995 0.250
Br 0.193 0.588 0.667
Br 0.601 0.739 0.089
Br 0.146 0.562 0.086
Br 0.186 0.511 0.400
Br 0.848 0.435 0.916
Br 0.812 0.408 0.333
Br 0.818 0.486 0.601
Br 0.408 0.255 0.912
Br 0.090 0.078 0.142
Br 0.872 0.915 0.436
Br 0.517 0.236 0.567
Br 0.918 0.919 0.855
Br 0.554 0.192 0.202
Br 0.487 0.762 0.433
Br 0.132 0.080 0.565
Br 0.440 0.809 0.798
Energy 0.88 meV per atom.

O6: a 7.563, b 8.495, c 13.338, α 71.9, β 77.8, γ 70.6
O 0.153 0.226 0.741
O 0.849 0.771 0.260
Ag 0.614 0.104 0.754
Ag 0.389 0.893 0.246
Cr 0.831 0.642 0.410
Al 0.865 0.637 0.180
Cr 0.171 0.354 0.591
Al 0.137 0.360 0.821
Ga 0.171 0.001 0.747
Ga 0.831 0.996 0.253
Br 0.186 0.589 0.669
Br 0.604 0.740 0.089
Br 0.150 0.570 0.084
Br 0.185 0.514 0.399
Br 0.852 0.427 0.917
Br 0.816 0.408 0.331
Br 0.817 0.483 0.602
Br 0.398 0.257 0.911
Br 0.088 0.081 0.148
Br 0.867 0.913 0.440
Br 0.517 0.240 0.565
Br 0.915 0.916 0.853
Br 0.547 0.189 0.207
Br 0.485 0.757 0.436
Br 0.136 0.084 0.561
Br 0.455 0.808 0.794
Energy 1.66 meV per atom.

O7: a 7.375, b 8.564, c 13.441, α 71.6, β 75.7, γ 71.6
O 0.117 0.236 0.742
O 0.853 0.764 0.267
Ag 0.659 0.069 0.765
Ag 0.391 0.904 0.246
Al 0.816 0.658 0.407
Ga 0.867 0.623 0.182
Cr 0.133 0.364 0.594
Al 0.132 0.362 0.819
Cr 0.227 0.014 0.725
Ga 0.849 0.991 0.244
Br 0.188 0.585 0.663
Br 0.608 0.742 0.090
Br 0.170 0.543 0.093
Br 0.176 0.513 0.401
Br 0.852 0.431 0.927
Br 0.778 0.416 0.343
Br 0.781 0.517 0.601
Br 0.412 0.269 0.892
Br 0.116 0.061 0.126
Br 0.889 0.929 0.425
Br 0.478 0.175 0.585
Br 0.975 0.895 0.847
Br 0.566 0.185 0.199
Br 0.469 0.790 0.438
Br 0.055 0.114 0.569
Br 0.473 0.808 0.817
Energy 46.31 meV per atom.

O8: a 7.349, b 8.596, c 13.532, α 71.6, β 75.0, γ 71.2
O 0.147 0.230 0.739
O 0.887 0.763 0.258
Ag 0.609 0.093 0.756
Ag 0.334 0.925 0.242
Cr 0.872 0.635 0.405
Al 0.872 0.638 0.181
Ga 0.190 0.344 0.589
Al 0.132 0.365 0.817
Ga 0.155 0.004 0.754
Cr 0.773 0.984 0.276
Br 0.221 0.580 0.664
Br 0.589 0.729 0.112
Br 0.155 0.569 0.072
Br 0.228 0.485 0.394
Br 0.833 0.449 0.909
Br 0.820 0.414 0.337
Br 0.826 0.487 0.597
Br 0.386 0.254 0.910
Br 0.024 0.106 0.155
Br 0.948 0.885 0.431
Br 0.540 0.207 0.563
Br 0.888 0.929 0.872
Br 0.523 0.185 0.186
Br 0.523 0.821 0.418
Br 0.115 0.066 0.575
Br 0.442 0.811 0.796
Energy 50.58 meV per atom.

O9: a 7.543, b 8.413, c 13.374, α 72.7, β 78.7, γ 70.7
O 0.150 0.232 0.727
O 0.855 0.772 0.259
Ag 0.612 0.065 0.759
Ag 0.392 0.905 0.244
Cr 0.835 0.647 0.408
Ga 0.865 0.625 0.176
Al 0.177 0.352 0.589
Ga 0.137 0.366 0.822
Cr 0.159 0.004 0.741
Al 0.840 0.987 0.250
Br 0.194 0.597 0.674
Br 0.594 0.732 0.091
Br 0.153 0.555 0.083
Br 0.191 0.514 0.403
Br 0.845 0.429 0.912
Br 0.816 0.405 0.335
Br 0.825 0.497 0.598
Br 0.402 0.247 0.912
Br 0.087 0.077 0.145
Br 0.871 0.925 0.431
Br 0.520 0.239 0.570
Br 0.911 0.935 0.865
Br 0.562 0.186 0.200
Br 0.489 0.762 0.433
Br 0.130 0.091 0.552
Br 0.418 0.813 0.830
Energy 52.05 meV per atom.

O10: a 7.559, b 8.442, c 13.367, α 72.8, β 79.2, γ 70.5
O 0.144 0.236 0.741
O 0.853 0.760 0.267
Ag 0.605 0.107 0.763
Ag 0.395 0.901 0.243
Al 0.832 0.645 0.405
Ga 0.865 0.622 0.177
Cr 0.177 0.355 0.591
Cr 0.112 0.389 0.822
Al 0.162 0.019 0.752
Ga 0.841 0.990 0.251
Br 0.215 0.587 0.663
Br 0.599 0.741 0.086
Br 0.152 0.559 0.084
Br 0.186 0.505 0.400
Br 0.829 0.395 0.926
Br 0.812 0.399 0.330
Br 0.824 0.497 0.595
Br 0.388 0.267 0.911
Br 0.093 0.064 0.140
Br 0.882 0.923 0.433
Br 0.522 0.229 0.570
Br 0.919 0.923 0.854
Br 0.557 0.184 0.200
Br 0.492 0.761 0.433
Br 0.133 0.079 0.570
Br 0.439 0.821 0.804
Energy 53.89 meV per atom.

O11: a 7.541, b 8.413, c 13.480, α 72.7, β 79.2, γ 70.2
O 0.142 0.241 0.738
O 0.854 0.760 0.265
Ag 0.599 0.113 0.766
Ag 0.394 0.898 0.242
Al 0.834 0.647 0.404
Al 0.866 0.627 0.183
Cr 0.178 0.355 0.590
Cr 0.109 0.392 0.819
Ga 0.165 0.008 0.752
Ga 0.841 0.992 0.250
Br 0.213 0.591 0.660
Br 0.608 0.739 0.088
Br 0.148 0.560 0.089
Br 0.188 0.504 0.400
Br 0.831 0.389 0.927
Br 0.814 0.400 0.329
Br 0.823 0.500 0.592
Br 0.379 0.269 0.912
Br 0.092 0.063 0.139
Br 0.884 0.925 0.430
Br 0.524 0.226 0.572
Br 0.915 0.918 0.856
Br 0.554 0.186 0.200
Br 0.492 0.765 0.430
Br 0.134 0.079 0.569
Br 0.449 0.813 0.805
Energy 54.21 meV per atom.

O12: a 7.512, b 8.433, c 13.463, α 72.9, β 79.7, γ 70.3
O 0.149 0.226 0.746
O 0.856 0.766 0.270
Ag 0.614 0.089 0.761
Ag 0.389 0.933 0.230
Ga 0.812 0.648 0.415
Ga 0.872 0.626 0.179
Cr 0.163 0.351 0.597
Al 0.141 0.369 0.820
Al 0.165 0.011 0.753
Cr 0.862 0.988 0.256
Br 0.182 0.592 0.668
Br 0.609 0.751 0.084
Br 0.166 0.557 0.094
Br 0.171 0.499 0.409
Br 0.859 0.445 0.912
Br 0.808 0.397 0.322
Br 0.804 0.485 0.602
Br 0.410 0.270 0.908
Br 0.092 0.055 0.120
Br 0.848 0.920 0.447
Br 0.510 0.236 0.573
Br 0.925 0.919 0.859
Br 0.579 0.180 0.188
Br 0.467 0.760 0.422
Br 0.127 0.073 0.573
Br 0.449 0.812 0.800
Energy 54.42 meV per atom.

O13: a 7.543, b 8.455, c 13.430, α 72.6, β 79.0, γ 70.6
O 0.147 0.232 0.740
O 0.855 0.756 0.268
Ag 0.603 0.097 0.759
Ag 0.394 0.888 0.240
Al 0.821 0.642 0.407
Cr 0.892 0.607 0.182
Cr 0.167 0.355 0.593
Ga 0.139 0.374 0.824
Ga 0.160 0.006 0.751
Al 0.841 0.975 0.251
Br 0.192 0.593 0.667
Br 0.618 0.730 0.092
Br 0.169 0.610 0.073
Br 0.177 0.505 0.402
Br 0.851 0.443 0.917
Br 0.790 0.405 0.338
Br 0.813 0.498 0.596
Br 0.406 0.262 0.913
Br 0.085 0.065 0.144
Br 0.873 0.925 0.430
Br 0.513 0.233 0.569
Br 0.909 0.924 0.857
Br 0.564 0.171 0.196
Br 0.482 0.768 0.433
Br 0.122 0.083 0.567
Br 0.446 0.809 0.799
Energy 56.59 meV per atom.

O14: a 7.522, b 8.440, c 13.491, α 72.9, β 79.2, γ 70.4
O 0.145 0.240 0.739
O 0.854 0.766 0.260
Ag 0.603 0.115 0.764
Ag 0.398 0.903 0.238
Ga 0.828 0.642 0.408
Al 0.864 0.628 0.181
Cr 0.176 0.355 0.593
Cr 0.113 0.391 0.821
Ga 0.165 0.008 0.753
Al 0.845 0.981 0.250
Br 0.215 0.589 0.662
Br 0.605 0.737 0.087
Br 0.148 0.557 0.088
Br 0.185 0.503 0.402
Br 0.833 0.389 0.927
Br 0.809 0.402 0.327
Br 0.820 0.498 0.599
Br 0.386 0.270 0.912
Br 0.089 0.064 0.141
Br 0.884 0.930 0.427
Br 0.522 0.227 0.571
Br 0.916 0.919 0.857
Br 0.564 0.180 0.200
Br 0.485 0.767 0.430
Br 0.129 0.081 0.570
Br 0.451 0.815 0.803
Energy 57.47 meV per atom.

O15: a 7.519, b 8.466, c 13.455, α 72.7, β 79.0, γ 70.6
O 0.149 0.228 0.743
O 0.857 0.758 0.264
Ag 0.608 0.094 0.758
Ag 0.400 0.890 0.237
Ga 0.814 0.636 0.412
Cr 0.890 0.608 0.180
Cr 0.166 0.353 0.595
Ga 0.141 0.373 0.825
Al 0.160 0.015 0.751
Al 0.844 0.974 0.251
Br 0.194 0.591 0.667
Br 0.617 0.730 0.090
Br 0.170 0.608 0.072
Br 0.175 0.501 0.405
Br 0.852 0.443 0.916
Br 0.783 0.406 0.334
Br 0.810 0.495 0.603
Br 0.411 0.262 0.912
Br 0.087 0.067 0.142
Br 0.876 0.930 0.428
Br 0.512 0.233 0.570
Br 0.915 0.925 0.856
Br 0.566 0.171 0.196
Br 0.474 0.773 0.432
Br 0.120 0.081 0.571
Br 0.441 0.815 0.798
Energy 58.38 meV per atom.

## Every temperature

Canonical Monte Carlo (mchammer), cooling 16 boxes of 12×6×4 cells with 1728 shared sites, for about 75 kept sweeps at each temperature. Energies are from the lowest ordering in DFT, and ± is the standard error over the boxes. Vibrations are left out. The random limit, as the mean of 60 random fillings of one box, has 69.62 meV per atom (its height over that ordering's fitted energy varies by ± 0.56 over refits), and an entropy of 0.2535 k per atom, from which the rest is integrated. Its error grows on cooling, and can take it below zero
| T (K) | Energy (meV/atom) | Heat capacity (k per shared site) | Entropy (k/atom) | Free energy (meV/atom) |
| --- | --- | --- | --- | --- |
| 40000 | 63.97 ± 0.07 | 0.008 ± 0.000 | 0.2527 | −807.09 |
| 16000 | 54.22 ± 0.06 | 0.045 ± 0.002 | 0.2478 | −287.38 |
| 9000 | 42.54 ± 0.06 | 0.131 ± 0.010 | 0.2360 | −140.48 |
| 6000 | 31.29 ± 0.07 | 0.249 ± 0.012 | 0.2179 | −81.35 |
| 4000 | 18.67 ± 0.05 | 0.365 ± 0.017 | 0.1873 | −45.91 |
| 3803 | 17.09 ± 0.04 | 0.388 ± 0.014 | 0.1826 | −42.77 |
| 3650 | 15.93 ± 0.04 | 0.389 ± 0.013 | 0.1790 | −40.38 |
| 3498 | 14.74 ± 0.04 | 0.380 ± 0.020 | 0.1752 | −38.06 |
| 3346 | 13.51 ± 0.03 | 0.392 ± 0.013 | 0.1710 | −35.79 |
| 3194 | 12.30 ± 0.03 | 0.382 ± 0.014 | 0.1667 | −33.58 |
| 3000 | 10.81 ± 0.03 | 0.393 ± 0.012 | 0.1611 | −30.84 |
| 2890 | 9.86 ± 0.04 | 0.370 ± 0.012 | 0.1574 | −29.33 |
| 2738 | 8.70 ± 0.04 | 0.388 ± 0.019 | 0.1526 | −27.30 |
| 2586 | 7.50 ± 0.04 | 0.312 ± 0.010 | 0.1473 | −25.33 |
| 2400 | 6.20 ± 0.04 | 0.327 ± 0.014 | 0.1413 | −23.02 |
| 2000 | 3.65 ± 0.07 | 0.234 ± 0.039 | 0.1277 | −18.36 |
| 1700 | 2.43 ± 0.09 | 0.120 ± 0.021 | 0.1200 | −15.15 |
| 1450 | 1.73 ± 0.05 | 0.055 ± 0.010 | 0.1148 | −12.62 |
| 1200 | 1.22 ± 0.04 | 0.042 ± 0.008 | 0.1103 | −10.19 |
| 1050 | 1.04 ± 0.03 | 0.023 ± 0.008 | 0.1084 | −8.77 |
| 900 | 0.92 ± 0.04 | 0.013 ± 0.004 | 0.1070 | −7.38 |
| 780 | 0.87 ± 0.03 | 0.009 ± 0.003 | 0.1064 | −6.28 |
| 680 | 0.84 ± 0.03 | 0.013 ± 0.005 | 0.1058 | −5.36 |
| 600 | 0.81 ± 0.03 | 0.017 ± 0.006 | 0.1052 | −4.63 |
| 520 | 0.76 ± 0.03 | 0.012 ± 0.003 | 0.1042 | −3.91 |
| 450 | 0.74 ± 0.03 | 0.011 ± 0.000 | 0.1038 | −3.28 |
| 390 | 0.73 ± 0.03 | 0.016 ± 0.001 | 0.1034 | −2.75 |
| 340 | 0.69 ± 0.02 | 0.025 ± 0.005 | 0.1021 | −2.31 |
| 300 | 0.65 ± 0.02 | 0.025 ± 0.001 | 0.1007 | −1.96 |
| 260 | 0.63 ± 0.02 | 0.033 ± 0.001 | 0.0999 | −1.61 |
| 225 | 0.59 ± 0.02 | 0.113 ± 0.048 | 0.0980 | −1.31 |
| 195 | 0.54 ± 0.01 | 0.055 ± 0.002 | 0.0955 | −1.06 |
| 170 | 0.51 ± 0.01 | 0.062 ± 0.002 | 0.0935 | −0.86 |
| 145 | 0.48 ± 0.01 | 0.076 ± 0.004 | 0.0909 | −0.66 |
| 125 | 0.43 ± 0.01 | 0.108 ± 0.005 | 0.0866 | −0.51 |
| 105 | 0.38 ± 0.01 | 0.133 ± 0.010 | 0.0819 | −0.36 |
| 90 | 0.34 ± 0.01 | 0.178 ± 0.011 | 0.0765 | −0.26 |
| 75 | 0.28 ± 0.01 | 0.177 ± 0.011 | 0.0687 | −0.16 |
| 62 | 0.22 ± 0.01 | 0.223 ± 0.015 | 0.0589 | −0.09 |
| 50 | 0.16 ± 0.00 | 0.223 ± 0.020 | 0.0447 | −0.04 |
| 40 | 0.10 ± 0.00 | 0.216 ± 0.020 | 0.0302 | 0.00 |

Order of Al/Cr/Ga in those boxes. α is the Warren–Cowley parameter of a shell, with its number of neighbours: negative where unlike neighbours are commoner than by chance. The strongest wave's share of the occupations' variance, and the correlation beyond a quarter of the box along each axis (a root mean square), are near 0 without long-range order. Both leave out the order that comes from each element's preference for kinds of site, which the next table has, so they are also 0 in a crystal that is fully ordered in that way
| T (K) | α at 3.04 Å (0.667) | α at 3.07 Å (0.667) | α at 3.38 Å (0.667) | α at 3.75 Å (0.333) | α at 5.31 Å (0.667) | Strongest wave | Far along a | Far along b | Far along c |
| --- | --- | --- | --- | --- | --- | --- | --- | --- | --- |
| 40000 | −0.001 | −0.003 | 0.004 | 0.009 | 0.001 | 0.013 | 0.02 | 0.02 | 0.02 |
| 16000 | −0.014 | −0.029 | 0.019 | 0.060 | 0.016 | 0.013 | 0.02 | 0.02 | 0.02 |
| 9000 | −0.059 | −0.084 | 0.047 | 0.161 | 0.031 | 0.013 | 0.02 | 0.02 | 0.02 |
| 6000 | −0.128 | −0.164 | 0.087 | 0.315 | 0.073 | 0.012 | 0.02 | 0.02 | 0.02 |
| 4000 | −0.246 | −0.289 | 0.141 | 0.548 | 0.137 | 0.011 | 0.02 | 0.02 | 0.02 |
| 3803 | −0.262 | −0.306 | 0.149 | 0.582 | 0.141 | 0.011 | 0.02 | 0.02 | 0.02 |
| 3650 | −0.277 | −0.319 | 0.155 | 0.609 | 0.148 | 0.011 | 0.02 | 0.02 | 0.02 |
| 3498 | −0.290 | −0.332 | 0.162 | 0.633 | 0.157 | 0.011 | 0.01 | 0.02 | 0.02 |
| 3346 | −0.306 | −0.347 | 0.169 | 0.663 | 0.164 | 0.011 | 0.02 | 0.02 | 0.02 |
| 3194 | −0.322 | −0.361 | 0.177 | 0.691 | 0.171 | 0.011 | 0.02 | 0.02 | 0.02 |
| 3000 | −0.341 | −0.379 | 0.185 | 0.727 | 0.180 | 0.011 | 0.01 | 0.02 | 0.02 |
| 2890 | −0.354 | −0.390 | 0.193 | 0.750 | 0.188 | 0.010 | 0.02 | 0.02 | 0.02 |
| 2738 | −0.371 | −0.405 | 0.197 | 0.781 | 0.194 | 0.010 | 0.02 | 0.02 | 0.02 |
| 2586 | −0.388 | −0.419 | 0.207 | 0.810 | 0.201 | 0.010 | 0.02 | 0.02 | 0.02 |
| 2400 | −0.407 | −0.435 | 0.216 | 0.845 | 0.210 | 0.010 | 0.01 | 0.02 | 0.02 |
| 2000 | −0.448 | −0.466 | 0.233 | 0.915 | 0.228 | 0.010 | 0.02 | 0.02 | 0.02 |
| 1700 | −0.468 | −0.481 | 0.243 | 0.950 | 0.237 | 0.010 | 0.02 | 0.02 | 0.02 |
| 1450 | −0.481 | −0.489 | 0.249 | 0.970 | 0.243 | 0.010 | 0.02 | 0.02 | 0.02 |
| 1200 | −0.490 | −0.495 | 0.248 | 0.985 | 0.243 | 0.010 | 0.02 | 0.02 | 0.02 |
| 1050 | −0.493 | −0.497 | 0.250 | 0.990 | 0.247 | 0.010 | 0.01 | 0.02 | 0.02 |
| 900 | −0.495 | −0.498 | 0.253 | 0.993 | 0.241 | 0.010 | 0.02 | 0.02 | 0.02 |
| 780 | −0.496 | −0.499 | 0.254 | 0.994 | 0.246 | 0.010 | 0.02 | 0.02 | 0.01 |
| 680 | −0.497 | −0.499 | 0.254 | 0.995 | 0.243 | 0.010 | 0.02 | 0.02 | 0.02 |
| 600 | −0.497 | −0.499 | 0.253 | 0.996 | 0.238 | 0.010 | 0.02 | 0.02 | 0.01 |
| 520 | −0.498 | −0.499 | 0.255 | 0.997 | 0.237 | 0.010 | 0.02 | 0.01 | 0.02 |
| 450 | −0.498 | −0.500 | 0.248 | 0.997 | 0.235 | 0.009 | 0.01 | 0.02 | 0.02 |
| 390 | −0.498 | −0.499 | 0.249 | 0.997 | 0.228 | 0.010 | 0.02 | 0.02 | 0.02 |
| 340 | −0.499 | −0.500 | 0.245 | 0.998 | 0.226 | 0.010 | 0.01 | 0.01 | 0.02 |
| 300 | −0.499 | −0.500 | 0.240 | 0.998 | 0.222 | 0.009 | 0.02 | 0.02 | 0.02 |
| 260 | −0.499 | −0.500 | 0.239 | 0.998 | 0.212 | 0.009 | 0.01 | 0.01 | 0.01 |
| 225 | −0.499 | −0.500 | 0.231 | 0.999 | 0.203 | 0.009 | 0.01 | 0.01 | 0.02 |
| 195 | −0.500 | −0.500 | 0.217 | 0.999 | 0.184 | 0.009 | 0.01 | 0.01 | 0.01 |
| 170 | −0.500 | −0.500 | 0.201 | 0.999 | 0.169 | 0.009 | 0.01 | 0.01 | 0.01 |
| 145 | −0.500 | −0.500 | 0.187 | 0.999 | 0.142 | 0.008 | 0.01 | 0.01 | 0.01 |
| 125 | −0.500 | −0.500 | 0.151 | 1.000 | 0.110 | 0.008 | 0.01 | 0.01 | 0.01 |
| 105 | −0.500 | −0.500 | 0.111 | 1.000 | 0.073 | 0.007 | 0.01 | 0.01 | 0.01 |
| 90 | −0.500 | −0.500 | 0.063 | 1.000 | 0.024 | 0.007 | 0.01 | 0.01 | 0.01 |
| 75 | −0.500 | −0.500 | −0.007 | 1.000 | −0.043 | 0.006 | 0.01 | 0.01 | 0.01 |
| 62 | −0.500 | −0.500 | −0.093 | 1.000 | −0.122 | 0.005 | 0.01 | 0.01 | 0.01 |
| 50 | −0.500 | −0.500 | −0.197 | 1.000 | −0.215 | 0.004 | 0.01 | 0.01 | 0.01 |
| 40 | −0.500 | −0.500 | −0.304 | 1.000 | −0.311 | 0.002 | 0.00 | 0.00 | 0.00 |

The three sizes side by side, as 4×4×2 / 6×6×4 / 12×6×4 cells, with about 2667 / 262 / 75 kept sweeps at each temperature. A larger box whose energy stays above a smaller one's may have fallen out of equilibrium, and its entropy is then too high
| T (K) | Energy (meV/atom) | Heat capacity (k per shared site) | Strongest wave of Al/Cr/Ga |
| --- | --- | --- | --- |
| 40000 | 63.95 / 64.04 / 63.97 | 0.01 / 0.01 / 0.01 | 0.10 / 0.03 / 0.01 |
| 16000 | 54.40 / 54.43 / 54.22 | 0.05 / 0.05 / 0.04 | 0.09 / 0.02 / 0.01 |
| 9000 | 42.46 / 42.66 / 42.54 | 0.14 / 0.14 / 0.13 | 0.09 / 0.02 / 0.01 |
| 6000 | 30.95 / 31.16 / 31.29 | 0.26 / 0.27 / 0.25 | 0.08 / 0.02 / 0.01 |
| 4000 | 18.34 / 18.57 / 18.67 | 0.37 / 0.36 / 0.37 | 0.08 / 0.02 / 0.01 |
| 3803 | 16.93 / 17.11 / 17.09 | 0.39 / 0.39 / 0.39 | 0.07 / 0.02 / 0.01 |
| 3650 | 15.65 / 15.87 / 15.93 | 0.39 / 0.39 / 0.39 | 0.07 / 0.02 / 0.01 |
| 3498 | 14.45 / 14.69 / 14.74 | 0.39 / 0.41 / 0.38 | 0.07 / 0.02 / 0.01 |
| 3346 | 13.19 / 13.46 / 13.51 | 0.40 / 0.42 / 0.39 | 0.07 / 0.02 / 0.01 |
| 3194 | 11.92 / 12.20 / 12.30 | 0.41 / 0.39 / 0.38 | 0.07 / 0.02 / 0.01 |
| 3000 | 10.48 / 10.69 / 10.81 | 0.40 / 0.39 / 0.39 | 0.07 / 0.02 / 0.01 |
| 2890 | 9.70 / 9.83 / 9.86 | 0.38 / 0.40 / 0.37 | 0.07 / 0.02 / 0.01 |
| 2738 | 8.35 / 8.72 / 8.70 | 0.40 / 0.37 / 0.39 | 0.07 / 0.02 / 0.01 |
| 2586 | 7.30 / 7.56 / 7.50 | 0.37 / 0.37 / 0.31 | 0.07 / 0.02 / 0.01 |
| 2400 | 5.76 / 6.21 / 6.20 | 0.34 / 0.34 / 0.33 | 0.07 / 0.02 / 0.01 |
| 2000 | 3.18 / 3.61 / 3.65 | 0.28 / 0.27 / 0.23 | 0.06 / 0.02 / 0.01 |
| 1700 | 1.86 / 2.19 / 2.43 | 0.20 / 0.16 / 0.12 | 0.06 / 0.02 / 0.01 |
| 1450 | 1.09 / 1.35 / 1.73 | 0.12 / 0.07 / 0.06 | 0.06 / 0.02 / 0.01 |
| 1200 | 0.74 / 0.86 / 1.22 | 0.01 / 0.01 / 0.04 | 0.06 / 0.02 / 0.01 |
| 1050 | 0.71 / 0.78 / 1.04 | 0.00 / 0.01 / 0.02 | 0.06 / 0.02 / 0.01 |
| 900 | 0.70 / 0.70 / 0.92 | 0.00 / 0.00 / 0.01 | 0.06 / 0.02 / 0.01 |
| 780 | 0.69 / 0.69 / 0.87 | 0.00 / 0.00 / 0.01 | 0.06 / 0.02 / 0.01 |
| 680 | 0.68 / 0.69 / 0.84 | 0.01 / 0.01 / 0.01 | 0.06 / 0.02 / 0.01 |
| 600 | 0.68 / 0.67 / 0.81 | 0.01 / 0.01 / 0.02 | 0.06 / 0.02 / 0.01 |
| 520 | 0.66 / 0.66 / 0.76 | 0.01 / 0.01 / 0.01 | 0.06 / 0.02 / 0.01 |
| 450 | 0.65 / 0.65 / 0.74 | 0.01 / 0.01 / 0.01 | 0.06 / 0.02 / 0.01 |
| 390 | 0.63 / 0.63 / 0.73 | 0.02 / 0.01 / 0.02 | 0.06 / 0.02 / 0.01 |
| 340 | 0.61 / 0.62 / 0.69 | 0.02 / 0.02 / 0.02 | 0.06 / 0.02 / 0.01 |
| 300 | 0.60 / 0.60 / 0.65 | 0.03 / 0.02 / 0.02 | 0.06 / 0.02 / 0.01 |
| 260 | 0.57 / 0.58 / 0.63 | 0.03 / 0.03 / 0.03 | 0.06 / 0.02 / 0.01 |
| 225 | 0.55 / 0.55 / 0.59 | 0.04 / 0.04 / 0.11 | 0.06 / 0.02 / 0.01 |
| 195 | 0.52 / 0.52 / 0.54 | 0.05 / 0.05 / 0.05 | 0.06 / 0.02 / 0.01 |
| 170 | 0.49 / 0.49 / 0.51 | 0.07 / 0.07 / 0.06 | 0.06 / 0.02 / 0.01 |
| 145 | 0.45 / 0.45 / 0.48 | 0.08 / 0.09 / 0.08 | 0.05 / 0.02 / 0.01 |
| 125 | 0.42 / 0.42 / 0.43 | 0.10 / 0.10 / 0.11 | 0.05 / 0.01 / 0.01 |
| 105 | 0.37 / 0.37 / 0.38 | 0.14 / 0.13 / 0.13 | 0.05 / 0.01 / 0.01 |
| 90 | 0.32 / 0.32 / 0.34 | 0.16 / 0.16 / 0.18 | 0.04 / 0.01 / 0.01 |
| 75 | 0.27 / 0.27 / 0.28 | 0.20 / 0.20 / 0.18 | 0.04 / 0.01 / 0.01 |
| 62 | 0.21 / 0.22 / 0.22 | 0.24 / 0.21 / 0.22 | 0.03 / 0.01 / 0.01 |
| 50 | 0.15 / 0.15 / 0.16 | 0.26 / 0.24 / 0.22 | 0.02 / 0.01 / 0.00 |
| 40 | 0.10 / 0.10 / 0.10 | 0.28 / 0.25 / 0.22 | 0.01 / 0.00 / 0.00 |
